# Phonons of SrCu2O2 in DFT: SrCoCu3O4

Calculated with VASP (r²SCAN+rVV10) and phonopy.

## The displacements

| Run | Atom | Displacement (Å) | Energy above the undisplaced cell (meV) | Restoring force over displacement (eV/Å²) | Electronic steps |
| --- | --- | --- | --- | --- | --- |
| 1 | O 1 | −0.0087 0.0087 −0.0158 | 2.99 | 14.521 | 19 |
| 2 | Cu 33 | −0.0087 0.0087 −0.0158 | 4.12 | 20.508 | 16 |
| 3 | Cu 33 | 0.0000 0.0200 0.0000 | 3.38 | 16.841 | 13 |
| 4 | Sr 65 | −0.0087 0.0087 −0.0158 | 1.61 | 7.839 | 13 |
| 5 | O 1 | 0.0087 −0.0087 0.0158 | 2.74 | 13.772 | 19 |
| 6 | Cu 33 | 0.0087 −0.0087 0.0158 | 4.12 | 20.492 | 16 |
| 7 | Cu 33 | 0.0000 −0.0200 0.0000 | 3.38 | 16.835 | 13 |
| 8 | Sr 65 | 0.0087 −0.0087 0.0158 | 1.59 | 7.850 | 19 |

## The run that the report quotes

```
DAV:  10    -0.958953653276E+03    0.21140E-03   -0.23653E-03  8808   0.398E-01    0.532E-01
DAV:  11    -0.958953780052E+03   -0.12678E-03   -0.14107E-03 11632   0.119E-01    0.419E-01
DAV:  12    -0.958953751534E+03    0.28518E-04   -0.71478E-05  7264   0.482E-02    0.428E-01
DAV:  13    -0.958953688430E+03    0.63105E-04   -0.72637E-05  8344   0.566E-02    0.298E-01
DAV:  14    -0.958953651429E+03    0.37000E-04   -0.61956E-05  9448   0.399E-02    0.203E-01
DAV:  15    -0.958953642043E+03    0.93864E-05   -0.38648E-05  8440   0.198E-02    0.175E-01
DAV:  16    -0.958953642813E+03   -0.76996E-06   -0.23627E-06  4248   0.951E-03
   1 F= -.95895364E+03 E0= -.95895364E+03  d E =-.849751E-28
```

```
  FREE ENERGIE OF THE ION-ELECTRON SYSTEM (eV)
  ---------------------------------------------------
  free  energy   TOTEN  =      -958.95364281 eV

  energy  without entropy=     -958.95364281  energy(sigma->0) =     -958.95364281
 POSITION                                       TOTAL-FORCE (eV/Angst)
 -----------------------------------------------------------------------------------
    -10.82395      2.70598     -4.89048        -0.001892     -0.000932      0.005290
     -5.41197      2.70598     -4.89048         0.000721     -0.000701      0.005166
    -10.82395      8.11796     -4.89048         0.000461      0.000782      0.003743
     -5.41197      8.11796     -4.89048        -0.004560     -0.000659      0.003972
     -8.11796     10.82395     -9.79102        -0.000386     -0.000838      0.005299
    -13.52993     10.82395     -9.79102        -0.000288      0.000056      0.007140
     -8.11796      5.41197     -9.79102         0.000355      0.000018      0.003351
    -13.52993      5.41197     -9.79102        -0.001197      0.000184      0.005670
     -2.70598      2.70598     -2.44020        -0.000076     -0.001842      0.003036
     -8.11796      2.70598     -2.44020        -0.000029      0.000839      0.004483
     -2.70598      8.11796     -2.44020        -0.011026      0.145726     -0.143427
     -8.11796      8.11796     -2.44020        -0.000180      0.000553      0.005096
    -10.82395     10.82395     -7.34075        -0.001230      0.001054      0.006495
     -5.41197     10.82395     -7.34075         0.001048      0.000564      0.005915
    -10.82395      5.41197     -7.34075        -0.000342     -0.000464      0.004375
     -5.41197      5.41197     -7.34075         0.000160     -0.000162      0.005033
    -10.82395     10.82395     -2.46034        -0.002792     -0.000641     -0.006258
     -5.41198     10.82395     -2.46034         0.000510      0.000709     -0.006916
    -10.82395      5.41198     -2.46034         0.000618     -0.000900     -0.004771
     -5.41198      5.41198     -2.46034         0.000038     -0.001115     -0.004749
     -8.11796      8.11796     -7.36089         0.000134     -0.000028     -0.004520
    -13.52994      8.11796     -7.36089         0.000812     -0.000299     -0.007534
     -8.11796     13.52994     -7.36089         0.000684     -0.000168     -0.003524
    -13.52994     13.52994     -7.36089         0.000414     -0.000924     -0.003878
    -10.82395      2.70599     -0.01007         0.000349     -0.000146     -0.004542
     -5.41198      2.70599     -0.01007        -0.000243     -0.001202     -0.004462
    -10.82395      8.11797     -0.01007         0.001198     -0.000528     -0.002696
     -5.41198      8.11797     -0.01007        -0.001093      0.000444     -0.002367
     -8.11796     10.82395     -4.91062        -0.000102     -0.000280     -0.005126
    -13.52994     10.82395     -4.91062        -0.008808      0.161239     -0.165185
     -8.11796      5.41198     -4.91062         0.000066     -0.001319     -0.004751
    -13.52994      5.41198     -4.91062         0.000103     -0.000832     -0.007030
     -2.71469      9.47966     -3.69117         0.041849     -0.346555      0.305923
     -8.11796      9.47096     -3.67541        -0.000221     -0.000353      0.000204
     -2.70599      4.05898     -3.67541        -0.000067      0.001123     -0.000113
     -8.11796      4.05898     -3.67541         0.000022      0.000114     -0.000012
    -10.82395      6.76497     -8.57596         0.000002     -0.000062     -0.000128
     -5.41197      6.76497     -8.57596         0.000022      0.000001     -0.000066
    -10.82395     12.17694     -8.57596         0.000077      0.000455     -0.000595
     -5.41197     12.17694     -8.57596         0.000037      0.000468     -0.000539
     -1.35299     10.82395     -1.22514         0.000597      0.000911      0.002049
     -6.76497     10.82395     -1.22514        -0.000098     -0.000024      0.000262
     -1.35299      5.41197     -1.22514        -0.000392      0.000220      0.000013
     -6.76497      5.41197     -1.22514         0.000589     -0.000038     -0.000104
     -9.47096      8.11796     -6.12568        -0.000310      0.000041      0.000076
     -4.05898      8.11796     -6.12568         0.000688      0.001174      0.002362
     -9.47096     13.52994     -6.12568         0.000598     -0.000046     -0.000389
     -4.05898     13.52994     -6.12568        -0.000351      0.000037      0.000014
     -2.70599     12.17694     -3.67541         0.000151      0.015419      0.009799
     -8.11796     12.17694     -3.67541        -0.000012      0.000158     -0.000077
     -2.70599      6.76497     -3.67541         0.000151      0.015407      0.009436
     -8.11796      6.76497     -3.67541         0.000010      0.000140      0.000169
    -10.82395      9.47096     -8.57596         0.000016     -0.000092     -0.000319
     -5.41197      9.47096     -8.57596        -0.000001     -0.000169     -0.000481
    -10.82395     14.88293     -8.57596         0.000080     -0.000244     -0.000359
     -5.41197     14.88293     -8.57596        -0.000061     -0.000231     -0.000261
     -4.05898     10.82395     -1.22514         0.000288     -0.000150      0.000940
     -9.47096     10.82395     -1.22514        -0.000147      0.000112      0.000262
     -4.05898      5.41197     -1.22514         0.000330      0.000317     -0.000028
     -9.47096      5.41197     -1.22514        -0.000520     -0.000026     -0.000152
    -12.17694      8.11796     -6.12568         0.000336      0.000111      0.001162
     -6.76497      8.11796     -6.12568        -0.000085      0.000116      0.000158
    -12.17694     13.52994     -6.12568         0.000215      0.000218     -0.000074
     -6.76497     13.52994     -6.12568        -0.000442     -0.000012     -0.000342
     -2.70599      2.70599      0.00000         0.000073      0.000404     -0.000099
     -8.11796      2.70599      0.00000         0.000024     -0.000017     -0.000279
     -2.70599      8.11796      0.00000         0.000080      0.000155     -0.008768
     -8.11796      8.11796      0.00000         0.000051      0.000209     -0.000784
    -10.82395     10.82395     -4.90055         0.008598     -0.000327      0.000886
     -5.41197     10.82395     -4.90055        -0.017190      0.004891     -0.003686
    -10.82395      5.41197     -4.90055        -0.000600      0.001169      0.001119
     -5.41197      5.41197     -4.90055         0.000615      0.000747      0.001301
    -10.82395      2.70599     -2.45027         0.000456      0.000599      0.001282
     -5.41197      2.70599     -2.45027        -0.000618      0.001029      0.001167
    -10.82395      8.11796     -2.45027        -0.016483      0.004572     -0.003660
     -5.41197      8.11796     -2.45027         0.008343     -0.000421      0.000633
     -8.11796     10.82395     -7.35082         0.000005      0.000084     -0.000828
    -13.52994     10.82395     -7.35082        -0.000050      0.000043     -0.009028
     -8.11796      5.41197     -7.35082        -0.000037     -0.000141     -0.000256
    -13.52994      5.41197     -7.35082        -0.000047      0.000275     -0.000117
 -----------------------------------------------------------------------------------
    total drift:                                0.000638     -0.000862     -0.001912
```

## Frequencies at the wave vectors that the supercell holds, in THz

(0.000, 0.000, 0.500): 1.42 1.42 2.12 2.12 2.30 2.30 2.52 2.52 3.29 3.29 4.10 4.10 4.25 4.25 4.46 4.46 5.03 5.03 6.26 6.26 7.89 7.89 15.25 15.25 16.27 16.27 17.83 17.83 19.06 19.06

(0.500, 0.000, 0.500): 1.45 1.66 1.82 2.06 2.67 2.74 2.93 3.16 3.19 3.54 3.92 3.96 4.07 4.52 4.63 5.06 5.22 6.19 6.30 6.52 6.68 8.76 15.34 16.10 16.16 16.73 17.82 17.89 18.00 18.76

(0.500, 0.500, 0.500): 2.19 2.19 2.33 2.33 3.02 3.02 3.23 3.23 3.42 3.42 3.59 3.59 3.90 3.90 4.63 4.63 5.99 5.99 6.92 6.92 7.81 7.81 15.70 15.70 16.72 16.72 17.77 17.77 18.15 18.15

Further known sources of error: the electrons' incomplete convergence; the phonons' missing dipole–dipole term.
